# A comparison of methods: Ba5Mg4Br18

The nominal charges in Ba5Mg4Br18 are Ba +2, Mg +2 and Br -1.

VASP's OUTCAR for polymorph S1, relaxed in r2SCAN+D3(BJ)
  FREE ENERGIE OF THE ION-ELECTRON SYSTEM (eV)
  ---------------------------------------------------
  free  energy   TOTEN  =      -455.31525284 eV
  energy  without entropy=     -455.31525284  energy(sigma->0) =     -455.31525284
 Edisp (eV)   -3.21943
  in kB      -0.31616    -0.31526    -0.27392    -0.00484    -0.02277    -0.00849
  external pressure =       -0.30 kB  Pullay stress =        0.00 kB
 VOLUME and BASIS-vectors are now :
 -----------------------------------------------------------------------------
  energy-cutoff  :      600.00
  volume of cell :      861.70
      direct lattice vectors                 reciprocal lattice vectors
     7.010387911 -0.002694809 -0.001773487     0.142638397 -0.000811652 -0.026682086
     0.045630941  8.162464017 -0.004360721     0.000040261  0.122497383 -0.026987179
     2.835330842  3.316111318 15.056375754     0.000016813  0.000035383  0.066406087
  length of vectors
     7.010388654  8.162592727 15.675782153     0.145114799  0.125434916  0.066406098

VASP's OUTCAR for polymorph S1, relaxed in r2SCAN+D4
  FREE ENERGIE OF THE ION-ELECTRON SYSTEM (eV)
  ---------------------------------------------------
  free  energy   TOTEN  =      -454.35604433 eV
  energy  without entropy=     -454.35604433  energy(sigma->0) =     -454.35604433
  Edisp (eV):   -2.23241
  in kB      -0.37150    -0.36496    -0.33868    -0.00456    -0.03082    -0.00278
  external pressure =       -0.36 kB  Pullay stress =        0.00 kB
 VOLUME and BASIS-vectors are now :
 -----------------------------------------------------------------------------
  energy-cutoff  :      600.00
  volume of cell :      870.80
      direct lattice vectors                 reciprocal lattice vectors
     7.034236653 -0.001636926 -0.002349731     0.142152744 -0.000868432 -0.026613477
     0.047027361  8.202786630 -0.016476442     0.000019422  0.121855953 -0.026747624
     2.844255394  3.310564312 15.084226124     0.000022165  0.000132968  0.066261057
  length of vectors
     7.034237236  8.202937982 15.702977506     0.144625150  0.124757000  0.066261194

VASP's OUTCAR for polymorph S1, relaxed in r2SCAN+rVV10
  FREE ENERGIE OF THE ION-ELECTRON SYSTEM (eV)
  ---------------------------------------------------
  free  energy   TOTEN  =      -445.99925275 eV
  energy  without entropy=     -445.99925275  energy(sigma->0) =     -445.99925275
  in kB      -0.19703    -0.29790    -0.12319    -0.05785     0.03452    -0.03899
  external pressure =       -0.21 kB  Pullay stress =        0.00 kB
 VOLUME and BASIS-vectors are now :
 -----------------------------------------------------------------------------
  energy-cutoff  :      600.00
  volume of cell :      858.03
      direct lattice vectors                 reciprocal lattice vectors
     6.999315437  0.000697793  0.002994582     0.142882602 -0.000804929 -0.026661147
     0.047872273  8.141560016  0.010754887    -0.000000742  0.122862114 -0.026894078
     2.829163102  3.297150144 15.062525753    -0.000028406 -0.000087566  0.066414431
  length of vectors
     6.999316112  8.141707862 15.676576316     0.145350963  0.125771183  0.066414495

VASP's OUTCAR for polymorph S2, relaxed in r2SCAN+D3(BJ)
  FREE ENERGIE OF THE ION-ELECTRON SYSTEM (eV)
  ---------------------------------------------------
  free  energy   TOTEN  =      -910.51105950 eV
  energy  without entropy=     -910.51105950  energy(sigma->0) =     -910.51105950
 Edisp (eV)   -6.31762
  in kB      -0.34729    -0.29295    -0.23545    -0.00390     0.00379    -0.00926
  external pressure =       -0.29 kB  Pullay stress =        0.00 kB
 VOLUME and BASIS-vectors are now :
 -----------------------------------------------------------------------------
  energy-cutoff  :      600.00
  volume of cell :     1757.84
      direct lattice vectors                 reciprocal lattice vectors
     6.852662234  0.000893047 -0.001400837     0.145928957  0.001260039  0.002125902
    -0.069829410  8.089465292 -0.001369072    -0.000014051  0.123619148  0.010074050
    -0.439650806 -2.584245182 31.710783882     0.000006446  0.000005393  0.031535542
  length of vectors
     6.852662435  8.089766791 31.818947663     0.145949881  0.124028950  0.031535544

VASP's OUTCAR for polymorph S2, relaxed in r2SCAN+D4
  FREE ENERGIE OF THE ION-ELECTRON SYSTEM (eV)
  ---------------------------------------------------
  free  energy   TOTEN  =      -908.63677646 eV
  energy  without entropy=     -908.63677646  energy(sigma->0) =     -908.63677646
  Edisp (eV):   -4.38707
  in kB      -0.42661    -0.36893    -0.32533    -0.00353     0.01419    -0.00209
  external pressure =       -0.37 kB  Pullay stress =        0.00 kB
 VOLUME and BASIS-vectors are now :
 -----------------------------------------------------------------------------
  energy-cutoff  :      600.00
  volume of cell :     1776.56
      direct lattice vectors                 reciprocal lattice vectors
     6.875985469  0.003035286  0.002033539     0.145432561  0.001205646  0.002047283
    -0.067540923  8.132074348  0.008912981    -0.000057205  0.122958531  0.009897727
    -0.426015436 -2.557482461 31.768903240    -0.000009293 -0.000034574  0.031474414
  length of vectors
     6.875986440  8.132359708 31.874526173     0.145451967  0.123356267  0.031474435

VASP's OUTCAR for polymorph S2, relaxed in r2SCAN+rVV10
  FREE ENERGIE OF THE ION-ELECTRON SYSTEM (eV)
  ---------------------------------------------------
  free  energy   TOTEN  =      -891.85124905 eV
  energy  without entropy=     -891.85124905  energy(sigma->0) =     -891.85124905
  in kB      -0.26928    -0.32553    -0.15622    -0.02719    -0.02169    -0.03462
  external pressure =       -0.25 kB  Pullay stress =        0.00 kB
 VOLUME and BASIS-vectors are now :
 -----------------------------------------------------------------------------
  energy-cutoff  :      600.00
  volume of cell :     1752.17
      direct lattice vectors                 reciprocal lattice vectors
     6.841268683 -0.000025610 -0.000585715     0.146171902  0.001278497  0.002084621
    -0.070734787  8.078763915  0.005164669     0.000001331  0.123774845  0.010134389
    -0.429397669 -2.595587661 31.700879658     0.000002700 -0.000020142  0.031543253
  length of vectors
     6.841268708  8.079075224 31.809860558     0.146192356  0.124189042  0.031543260

VASP's OUTCAR for polymorph S4, relaxed in r2SCAN+D3(BJ)
  FREE ENERGIE OF THE ION-ELECTRON SYSTEM (eV)
  ---------------------------------------------------
  free  energy   TOTEN  =      -455.24173790 eV
  energy  without entropy=     -455.24173790  energy(sigma->0) =     -455.24173790
 Edisp (eV)   -3.37431
  in kB      -0.16394    -0.13087    -0.17415     0.01144     0.00321    -0.01712
  external pressure =       -0.16 kB  Pullay stress =        0.00 kB
 VOLUME and BASIS-vectors are now :
 -----------------------------------------------------------------------------
  energy-cutoff  :      600.00
  volume of cell :      822.66
      direct lattice vectors                 reciprocal lattice vectors
     9.082901627  0.003816536 -0.002172404     0.110091613 -0.001893518 -0.025747841
     0.165386725  9.579142229  0.002695778    -0.000049403  0.104400846 -0.023141156
     2.247449856  2.096905990  9.455350160     0.000025308 -0.000030200  0.105760911
  length of vectors
     9.082902689  9.580570227  9.942418832     0.113078291  0.106934803  0.105760919

VASP's OUTCAR for polymorph S4, relaxed in r2SCAN+D4
  FREE ENERGIE OF THE ION-ELECTRON SYSTEM (eV)
  ---------------------------------------------------
  free  energy   TOTEN  =      -454.22977592 eV
  energy  without entropy=     -454.22977592  energy(sigma->0) =     -454.22977592
  Edisp (eV):   -2.33484
  in kB      -0.22063    -0.19230    -0.25371     0.02183     0.01280    -0.01298
  external pressure =       -0.22 kB  Pullay stress =        0.00 kB
 VOLUME and BASIS-vectors are now :
 -----------------------------------------------------------------------------
  energy-cutoff  :      600.00
  volume of cell :      830.66
      direct lattice vectors                 reciprocal lattice vectors
     9.119364715  0.011337006 -0.002673730     0.109651670 -0.001965199 -0.025699243
     0.173968027  9.618026144  0.006792116    -0.000136065  0.103990245 -0.023148098
     2.257688329  2.111296317  9.471492257     0.000031051 -0.000075127  0.105589329
  length of vectors
     9.119372154  9.619601755  9.963126733     0.112640143  0.106535553  0.105589360

VASP's OUTCAR for polymorph S4, relaxed in r2SCAN+rVV10
  FREE ENERGIE OF THE ION-ELECTRON SYSTEM (eV)
  ---------------------------------------------------
  free  energy   TOTEN  =      -445.97005897 eV
  energy  without entropy=     -445.97005897  energy(sigma->0) =     -445.97005897
  in kB      -0.21973    -0.35604    -0.31259    -0.04485     0.00409     0.00679
  external pressure =       -0.30 kB  Pullay stress =        0.00 kB
 VOLUME and BASIS-vectors are now :
 -----------------------------------------------------------------------------
  energy-cutoff  :      600.00
  volume of cell :      820.91
      direct lattice vectors                 reciprocal lattice vectors
     9.068546578  0.011720765  0.014259248     0.110313643 -0.001670253 -0.025585436
     0.148714796  9.566833391  0.016659466    -0.000099121  0.104569239 -0.022914864
     2.227718350  2.077192425  9.469382796    -0.000165939 -0.000181453  0.105682345
  length of vectors
     9.068565363  9.568003698  9.947193974     0.113254157  0.107050580  0.105682631

VASP's OUTCAR for polymorph S5, relaxed in r2SCAN+D3(BJ)
  FREE ENERGIE OF THE ION-ELECTRON SYSTEM (eV)
  ---------------------------------------------------
  free  energy   TOTEN  =      -910.45707666 eV
  energy  without entropy=     -910.45707666  energy(sigma->0) =     -910.45707666
 Edisp (eV)   -6.48083
  in kB      -0.34476    -0.30587    -0.23850     0.00775     0.00696     0.00104
  external pressure =       -0.30 kB  Pullay stress =        0.00 kB
 VOLUME and BASIS-vectors are now :
 -----------------------------------------------------------------------------
  energy-cutoff  :      600.00
  volume of cell :     1712.92
      direct lattice vectors                 reciprocal lattice vectors
     7.036825981 -0.000113742  0.003364581     0.142113323 -0.000940868 -0.007973899
     0.053720085  8.121760165 -0.000898509     0.000004843  0.123125327 -0.005966392
     1.691344709  1.452327890 29.972308876    -0.000015953  0.000003797  0.033364846
  length of vectors
     7.036826787  8.121937874 30.055102771     0.142339962  0.123269802  0.033364850

VASP's OUTCAR for polymorph S5, relaxed in r2SCAN+D4
  FREE ENERGIE OF THE ION-ELECTRON SYSTEM (eV)
  ---------------------------------------------------
  free  energy   TOTEN  =      -908.52419080 eV
  energy  without entropy=     -908.52419080  energy(sigma->0) =     -908.52419080
  Edisp (eV):   -4.49329
  in kB      -0.43232    -0.40221    -0.32956     0.00559     0.00627     0.00320
  external pressure =       -0.39 kB  Pullay stress =        0.00 kB
 VOLUME and BASIS-vectors are now :
 -----------------------------------------------------------------------------
  energy-cutoff  :      600.00
  volume of cell :     1730.35
      direct lattice vectors                 reciprocal lattice vectors
     7.064049935  0.001092594  0.008909346     0.141572173 -0.000961744 -0.008064684
     0.055321729  8.151762232 -0.000978358    -0.000011470  0.122672225 -0.005949223
     1.721759480  1.457539305 30.050955848    -0.000041973  0.000004279  0.033279009
  length of vectors
     7.064055637  8.151950008 30.135507693     0.141804952  0.122816401  0.033279036

VASP's OUTCAR for polymorph S5, relaxed in r2SCAN+rVV10
  FREE ENERGIE OF THE ION-ELECTRON SYSTEM (eV)
  ---------------------------------------------------
  free  energy   TOTEN  =      -891.84164411 eV
  energy  without entropy=     -891.84164411  energy(sigma->0) =     -891.84164411
  in kB      -0.44557    -0.44914    -0.32404    -0.04537    -0.03898    -0.02887
  external pressure =       -0.41 kB  Pullay stress =        0.00 kB
 VOLUME and BASIS-vectors are now :
 -----------------------------------------------------------------------------
  energy-cutoff  :      600.00
  volume of cell :     1707.22
      direct lattice vectors                 reciprocal lattice vectors
     7.021365593  0.002331161 -0.007333296     0.142414325 -0.000894393 -0.008051809
     0.051042701  8.109621093  0.001989844    -0.000047152  0.123312079 -0.005947166
     1.704150070  1.446594106 29.981032685     0.000034837 -0.000008403  0.033352847
  length of vectors
     7.021369810  8.109781970 30.064249248     0.142644563  0.123455417  0.033352866

VASP's OUTCAR for polymorph S7, relaxed in r2SCAN+D3(BJ)
  FREE ENERGIE OF THE ION-ELECTRON SYSTEM (eV)
  ---------------------------------------------------
  free  energy   TOTEN  =      -910.39810377 eV
  energy  without entropy=     -910.39810377  energy(sigma->0) =     -910.39810377
 Edisp (eV)   -6.31151
  in kB      -0.29350    -0.28305    -0.28146    -0.00048     0.00538    -0.00093
  external pressure =       -0.29 kB  Pullay stress =        0.00 kB
 VOLUME and BASIS-vectors are now :
 -----------------------------------------------------------------------------
  energy-cutoff  :      600.00
  volume of cell :     1758.92
      direct lattice vectors                 reciprocal lattice vectors
     6.863449954 -0.000201553  0.001918542     0.145699042  0.005947985  0.001623681
    -0.344787310  8.445503653  0.000892836     0.000002983  0.118406136  0.001766610
    -0.319676169 -0.452724872 30.344198529    -0.000009212 -0.000003860  0.032955074
  length of vectors
     6.863450225  8.452538734 30.349259250     0.145829441  0.118419314  0.032955076

VASP's OUTCAR for polymorph S7, relaxed in r2SCAN+D4
  FREE ENERGIE OF THE ION-ELECTRON SYSTEM (eV)
  ---------------------------------------------------
  free  energy   TOTEN  =      -908.52531432 eV
  energy  without entropy=     -908.52531432  energy(sigma->0) =     -908.52531432
  Edisp (eV):   -4.38357
  in kB      -0.37391    -0.34266    -0.33790     0.00026     0.00954     0.00730
  external pressure =       -0.35 kB  Pullay stress =        0.00 kB
 VOLUME and BASIS-vectors are now :
 -----------------------------------------------------------------------------
  energy-cutoff  :      600.00
  volume of cell :     1777.17
      direct lattice vectors                 reciprocal lattice vectors
     6.887993323  0.003355838  0.006891893     0.145175807  0.005851582  0.001505241
    -0.341631600  8.472643899  0.012137929    -0.000059102  0.118022236  0.001600609
    -0.299071931 -0.413118002 30.450546959    -0.000032834 -0.000048369  0.032839154
  length of vectors
     6.887997588  8.479537376 30.454817691     0.145301486  0.118033104  0.032839206

VASP's OUTCAR for polymorph S7, relaxed in r2SCAN+rVV10
  FREE ENERGIE OF THE ION-ELECTRON SYSTEM (eV)
  ---------------------------------------------------
  free  energy   TOTEN  =      -891.73985700 eV
  energy  without entropy=     -891.73985700  energy(sigma->0) =     -891.73985700
  in kB      -0.26037    -0.31371    -0.29111    -0.03509     0.00130    -0.01612
  external pressure =       -0.29 kB  Pullay stress =        0.00 kB
 VOLUME and BASIS-vectors are now :
 -----------------------------------------------------------------------------
  energy-cutoff  :      600.00
  volume of cell :     1753.34
      direct lattice vectors                 reciprocal lattice vectors
     6.847973706 -0.003487249 -0.004729500     0.146032668  0.005868898  0.001565919
    -0.339461474  8.446618190  0.000077395     0.000061520  0.118393033  0.001780054
    -0.306740817 -0.455603871 30.313240387     0.000022784  0.000000613  0.032989125
  length of vectors
     6.847976228  8.453436754 30.318215772     0.146158942  0.118406430  0.032989133

VASP's OUTCAR for polymorph S8, relaxed in r2SCAN+D3(BJ)
  FREE ENERGIE OF THE ION-ELECTRON SYSTEM (eV)
  ---------------------------------------------------
  free  energy   TOTEN  =      -910.40171676 eV
  energy  without entropy=     -910.40171676  energy(sigma->0) =     -910.40171676
 Edisp (eV)   -6.46397
  in kB      -0.42500    -0.39969    -0.30014    -0.00367    -0.00709     0.00255
  external pressure =       -0.37 kB  Pullay stress =        0.00 kB
 VOLUME and BASIS-vectors are now :
 -----------------------------------------------------------------------------
  energy-cutoff  :      600.00
  volume of cell :     1715.84
      direct lattice vectors                 reciprocal lattice vectors
     7.057446574  0.000636941 -0.000320695     0.141694380  0.000729647  0.003057693
    -0.041491811  8.073910551 -0.003906536    -0.000011001  0.123857549  0.003898961
    -0.644940026 -0.947994189 30.112928820     0.000001508  0.000016076  0.033208866
  length of vectors
     7.057446610  8.074018108 30.134749422     0.141729246  0.123918903  0.033208870

VASP's OUTCAR for polymorph S8, relaxed in r2SCAN+D4
  FREE ENERGIE OF THE ION-ELECTRON SYSTEM (eV)
  ---------------------------------------------------
  free  energy   TOTEN  =      -908.47464872 eV
  energy  without entropy=     -908.47464872  energy(sigma->0) =     -908.47464872
  Edisp (eV):   -4.48020
  in kB      -0.41918    -0.39466    -0.30670    -0.00788    -0.01254     0.00204
  external pressure =       -0.37 kB  Pullay stress =        0.00 kB
 VOLUME and BASIS-vectors are now :
 -----------------------------------------------------------------------------
  energy-cutoff  :      600.00
  volume of cell :     1734.29
      direct lattice vectors                 reciprocal lattice vectors
     7.080592741  0.001864808 -0.001941476     0.141231774  0.000705557  0.003084031
    -0.040224710  8.115488737 -0.014569194    -0.000031343  0.123228288  0.004052455
    -0.654140660 -0.992763102 30.183186194     0.000009069  0.000059527  0.033133183
  length of vectors
     7.080593252  8.115601501 30.206592118     0.141267204  0.123294908  0.033133238

VASP's OUTCAR for polymorph S8, relaxed in r2SCAN+rVV10
  FREE ENERGIE OF THE ION-ELECTRON SYSTEM (eV)
  ---------------------------------------------------
  free  energy   TOTEN  =      -891.78730548 eV
  energy  without entropy=     -891.78730548  energy(sigma->0) =     -891.78730548
  in kB       0.01920    -0.11762     0.12106    -0.01181     0.02846     0.00683
  external pressure =        0.01 kB  Pullay stress =        0.00 kB
 VOLUME and BASIS-vectors are now :
 -----------------------------------------------------------------------------
  energy-cutoff  :      600.00
  volume of cell :     1707.27
      direct lattice vectors                 reciprocal lattice vectors
     7.040094122 -0.000301950  0.000950033     0.142043172  0.000734604  0.003072571
    -0.041772120  8.058981189  0.004323068     0.000004795  0.124083092  0.003908250
    -0.646003697 -0.947751471 30.090971454    -0.000004485 -0.000017850  0.033231901
  length of vectors
     7.040094193  8.059090607 30.112823126     0.142078299  0.124144626  0.033231906

VASP's OUTCAR for polymorph S3, relaxed in r2SCAN+D3(BJ)
  FREE ENERGIE OF THE ION-ELECTRON SYSTEM (eV)
  ---------------------------------------------------
  free  energy   TOTEN  =      -910.50018085 eV
  energy  without entropy=     -910.50018085  energy(sigma->0) =     -910.50018085
 Edisp (eV)   -6.48681
  in kB      -0.51939    -0.48641    -0.41320     0.00630     0.00051     0.03022
  external pressure =       -0.47 kB  Pullay stress =        0.00 kB
 VOLUME and BASIS-vectors are now :
 -----------------------------------------------------------------------------
  energy-cutoff  :      600.00
  volume of cell :     1709.75
      direct lattice vectors                 reciprocal lattice vectors
     7.919858967  0.000856336  0.009018294     0.126229257  0.003776934  0.030920969
    -0.432009784 14.324142605  0.013936520    -0.000024474  0.069797005  0.014865860
    -3.593970623 -3.209652124 15.063787041    -0.000075547 -0.000066835  0.066352104
  length of vectors
     7.919864148 14.330662512 15.815693839     0.130016141  0.071362569  0.066352181

VASP's OUTCAR for polymorph S3, relaxed in r2SCAN+D4
  FREE ENERGIE OF THE ION-ELECTRON SYSTEM (eV)
  ---------------------------------------------------
  free  energy   TOTEN  =      -908.57063335 eV
  energy  without entropy=     -908.57063335  energy(sigma->0) =     -908.57063335
  Edisp (eV):   -4.48155
  in kB      -0.63081    -0.75296    -0.61003     0.03263    -0.00488     0.15474
  external pressure =       -0.66 kB  Pullay stress =        0.00 kB
 VOLUME and BASIS-vectors are now :
 -----------------------------------------------------------------------------
  energy-cutoff  :      600.00
  volume of cell :     1733.96
      direct lattice vectors                 reciprocal lattice vectors
     7.984205325  0.008703848  0.028816698     0.125133307  0.003582682  0.030496347
    -0.421288937 14.360417450  0.041594077    -0.000128832  0.069589570  0.014676375
    -3.588683043 -3.191234235 15.100069535    -0.000238447 -0.000198526  0.066126235
  length of vectors
     7.984262072 14.366655970 15.845337545     0.128845672  0.071120467  0.066126963

VASP's OUTCAR for polymorph S3, relaxed in r2SCAN+rVV10
  FREE ENERGIE OF THE ION-ELECTRON SYSTEM (eV)
  ---------------------------------------------------
  free  energy   TOTEN  =      -891.89528084 eV
  energy  without entropy=     -891.89528084  energy(sigma->0) =     -891.89528084
  in kB      -0.55395    -0.46403    -0.49315    -0.02105    -0.04688     0.06784
  external pressure =       -0.50 kB  Pullay stress =        0.00 kB
 VOLUME and BASIS-vectors are now :
 -----------------------------------------------------------------------------
  energy-cutoff  :      600.00
  volume of cell :     1699.63
      direct lattice vectors                 reciprocal lattice vectors
     7.884028193 -0.013030854 -0.031758209     0.126967936  0.003704256  0.030559626
    -0.408114967 14.310468143 -0.039009831     0.000174960  0.069924095  0.014743119
    -3.539049917 -3.172463879 15.088453017     0.000267695  0.000188579  0.066378286
  length of vectors
     7.884102925 14.316339549 15.819317805     0.130646351  0.071461662  0.066379093

VASP's OUTCAR for polymorph S6, relaxed in r2SCAN+D3(BJ)
  FREE ENERGIE OF THE ION-ELECTRON SYSTEM (eV)
  ---------------------------------------------------
  free  energy   TOTEN  =      -910.45181093 eV
  energy  without entropy=     -910.45181093  energy(sigma->0) =     -910.45181093
 Edisp (eV)   -6.53648
  in kB      -0.44770    -0.38401    -0.27379     0.00363    -0.01409     0.01735
  external pressure =       -0.37 kB  Pullay stress =        0.00 kB
 VOLUME and BASIS-vectors are now :
 -----------------------------------------------------------------------------
  energy-cutoff  :      600.00
  volume of cell :     1696.57
      direct lattice vectors                 reciprocal lattice vectors
     7.876186565  0.000709802  0.001864363     0.126957073  0.003236474  0.032239794
    -0.367662508 14.352520549  0.007003676    -0.000010090  0.069666056  0.016103661
    -3.722098291 -3.469138077 15.005508023    -0.000015769 -0.000032918  0.066630674
  length of vectors
     7.876186817 14.357230613 15.844690143     0.131026629  0.071503059  0.066630684

VASP's OUTCAR for polymorph S6, relaxed in r2SCAN+D4
  FREE ENERGIE OF THE ION-ELECTRON SYSTEM (eV)
  ---------------------------------------------------
  free  energy   TOTEN  =      -908.50055769 eV
  energy  without entropy=     -908.50055769  energy(sigma->0) =     -908.50055769
  Edisp (eV):   -4.52729
  in kB      -0.44432    -0.45115    -0.34660     0.01570    -0.01464     0.02635
  external pressure =       -0.41 kB  Pullay stress =        0.00 kB
 VOLUME and BASIS-vectors are now :
 -----------------------------------------------------------------------------
  energy-cutoff  :      600.00
  volume of cell :     1714.98
      direct lattice vectors                 reciprocal lattice vectors
     7.922634983  0.001941925  0.009069485     0.126183151  0.003201619  0.032056551
    -0.367589982 14.393023460  0.009442201    -0.000035408  0.069466667  0.016056669
    -3.730869230 -3.476643001 15.032924631    -0.000076105 -0.000045564  0.066491230
  length of vectors
     7.922640412 14.397719815 15.874358404     0.130230797  0.071298217  0.066491289

VASP's OUTCAR for polymorph S6, relaxed in r2SCAN+rVV10
  FREE ENERGIE OF THE ION-ELECTRON SYSTEM (eV)
  ---------------------------------------------------
  free  energy   TOTEN  =      -891.86021500 eV
  energy  without entropy=     -891.86021500  energy(sigma->0) =     -891.86021500
  in kB      -0.23381    -0.25513    -0.00943     0.02352     0.00251     0.04763
  external pressure =       -0.17 kB  Pullay stress =        0.00 kB
 VOLUME and BASIS-vectors are now :
 -----------------------------------------------------------------------------
  energy-cutoff  :      600.00
  volume of cell :     1690.60
      direct lattice vectors                 reciprocal lattice vectors
     7.860663162  0.000110201  0.001220852     0.127210664  0.003242821  0.032325046
    -0.368432836 14.344210727  0.010916555    -0.000003494  0.069702112  0.016207062
    -3.720277777 -3.485718454 14.990313437    -0.000010358 -0.000051024  0.066695311
  length of vectors
     7.860663257 14.348945721 15.833514987     0.131293478  0.071561535  0.066695331

VASP's OUTCAR for polymorph S19, relaxed in r2SCAN+D3(BJ)
  FREE ENERGIE OF THE ION-ELECTRON SYSTEM (eV)
  ---------------------------------------------------
  free  energy   TOTEN  =      -909.89617009 eV
  energy  without entropy=     -909.89617009  energy(sigma->0) =     -909.89617009
 Edisp (eV)   -6.10595
  in kB      -0.15007    -0.15007    -0.33743     0.00000    -0.00000     0.00000
  external pressure =       -0.21 kB  Pullay stress =        0.00 kB
 VOLUME and BASIS-vectors are now :
 -----------------------------------------------------------------------------
  energy-cutoff  :      600.00
  volume of cell :     1827.10
      direct lattice vectors                 reciprocal lattice vectors
     0.000000000  0.000000000  7.212793473     0.000000000  0.000000000  0.138642539
    15.915851606  0.000000000  0.000000000     0.062830443  0.000000000  0.000000000
     0.000000000 15.915851606  0.000000000     0.000000000  0.062830443  0.000000000
  length of vectors
     7.212793473 15.915851606 15.915851606     0.138642539  0.062830443  0.062830443

VASP's OUTCAR for polymorph S19, relaxed in r2SCAN+D4
  FREE ENERGIE OF THE ION-ELECTRON SYSTEM (eV)
  ---------------------------------------------------
  free  energy   TOTEN  =      -908.09124241 eV
  energy  without entropy=     -908.09124241  energy(sigma->0) =     -908.09124241
  Edisp (eV):   -4.26610
  in kB      -0.20293    -0.20293    -0.38414     0.00000     0.00000     0.00000
  external pressure =       -0.26 kB  Pullay stress =        0.00 kB
 VOLUME and BASIS-vectors are now :
 -----------------------------------------------------------------------------
  energy-cutoff  :      600.00
  volume of cell :     1839.56
      direct lattice vectors                 reciprocal lattice vectors
     0.000000000  0.000000000  7.228730348     0.000000000  0.000000000  0.138336880
    15.952385051  0.000000000  0.000000000     0.062686551  0.000000000  0.000000000
     0.000000000 15.952385051  0.000000000     0.000000000  0.062686551  0.000000000
  length of vectors
     7.228730348 15.952385051 15.952385051     0.138336880  0.062686551  0.062686551

VASP's OUTCAR for polymorph S19, relaxed in r2SCAN+rVV10
  FREE ENERGIE OF THE ION-ELECTRON SYSTEM (eV)
  ---------------------------------------------------
  free  energy   TOTEN  =      -891.12171741 eV
  energy  without entropy=     -891.12171741  energy(sigma->0) =     -891.12171741
  in kB      -0.22050    -0.22050    -0.40197     0.00000     0.00000    -0.00000
  external pressure =       -0.28 kB  Pullay stress =        0.00 kB
 VOLUME and BASIS-vectors are now :
 -----------------------------------------------------------------------------
  energy-cutoff  :      600.00
  volume of cell :     1823.88
      direct lattice vectors                 reciprocal lattice vectors
     0.000000000  0.000000000  7.207657506     0.000000000  0.000000000  0.138741332
    15.907461573  0.000000000  0.000000000     0.062863581  0.000000000  0.000000000
     0.000000000 15.907461573  0.000000000     0.000000000  0.062863581  0.000000000
  length of vectors
     7.207657506 15.907461573 15.907461573     0.138741332  0.062863581  0.062863581

VASP's OUTCAR for BaBr2, relaxed in r2SCAN+D3(BJ)
  FREE ENERGIE OF THE ION-ELECTRON SYSTEM (eV)
  ---------------------------------------------------
  free  energy   TOTEN  =      -249.22917639 eV
  energy  without entropy=     -249.22917639  energy(sigma->0) =     -249.22917639
 Edisp (eV)   -1.51051
  in kB      -0.20542    -0.21829    -0.20202     0.00000     0.00000     0.00000
  external pressure =       -0.21 kB  Pullay stress =        0.00 kB
 VOLUME and BASIS-vectors are now :
 -----------------------------------------------------------------------------
  energy-cutoff  :      600.00
  volume of cell :      405.89
      direct lattice vectors                 reciprocal lattice vectors
     0.000000000 -4.948144995  0.000000000    -0.000000000 -0.202095937 -0.000000000
    -8.257455835  0.000000000  0.000000000    -0.121102676 -0.000000000 -0.000000000
     0.000000000  0.000000000 -9.933956839    -0.000000000 -0.000000000 -0.100664822
  length of vectors
     4.948144995  8.257455835  9.933956839     0.202095937  0.121102676  0.100664822

VASP's OUTCAR for BaBr2, relaxed in r2SCAN+D4
  FREE ENERGIE OF THE ION-ELECTRON SYSTEM (eV)
  ---------------------------------------------------
  free  energy   TOTEN  =      -248.78299137 eV
  energy  without entropy=     -248.78299137  energy(sigma->0) =     -248.78299137
  Edisp (eV):   -1.05537
  in kB      -0.20711    -0.23704    -0.22167     0.00000     0.00000     0.00000
  external pressure =       -0.22 kB  Pullay stress =        0.00 kB
 VOLUME and BASIS-vectors are now :
 -----------------------------------------------------------------------------
  energy-cutoff  :      600.00
  volume of cell :      408.76
      direct lattice vectors                 reciprocal lattice vectors
     0.000000000 -4.962928892  0.000000000     0.000000000 -0.201493921  0.000000000
    -8.278101195  0.000000000  0.000000000    -0.120800649  0.000000000  0.000000000
     0.000000000  0.000000000 -9.949540600     0.000000000  0.000000000 -0.100507153
  length of vectors
     4.962928892  8.278101195  9.949540600     0.201493921  0.120800649  0.100507153

VASP's OUTCAR for BaBr2, relaxed in r2SCAN+rVV10
  FREE ENERGIE OF THE ION-ELECTRON SYSTEM (eV)
  ---------------------------------------------------
  free  energy   TOTEN  =      -244.64352555 eV
  energy  without entropy=     -244.64352555  energy(sigma->0) =     -244.64352555
  in kB      -0.15757    -0.17349    -0.16100     0.00000     0.00000     0.00000
  external pressure =       -0.16 kB  Pullay stress =        0.00 kB
 VOLUME and BASIS-vectors are now :
 -----------------------------------------------------------------------------
  energy-cutoff  :      600.00
  volume of cell :      403.88
      direct lattice vectors                 reciprocal lattice vectors
     0.000000000 -4.936358649  0.000000000    -0.000000000 -0.202578474 -0.000000000
    -8.242715148  0.000000000  0.000000000    -0.121319248 -0.000000000 -0.000000000
     0.000000000  0.000000000 -9.925934944    -0.000000000 -0.000000000 -0.100746177
  length of vectors
     4.936358649  8.242715148  9.925934944     0.202578474  0.121319248  0.100746177

VASP's OUTCAR for MgBr2, relaxed in r2SCAN+D3(BJ)
  FREE ENERGIE OF THE ION-ELECTRON SYSTEM (eV)
  ---------------------------------------------------
  free  energy   TOTEN  =       -36.18569255 eV
  energy  without entropy=      -36.18569255  energy(sigma->0) =      -36.18569255
 Edisp (eV)   -0.36652
  in kB      -0.42366    -0.42366    -0.32542     0.00000    -0.00000    -0.00000
  external pressure =       -0.39 kB  Pullay stress =        0.00 kB
 VOLUME and BASIS-vectors are now :
 -----------------------------------------------------------------------------
  energy-cutoff  :      600.00
  volume of cell :       79.38
      direct lattice vectors                 reciprocal lattice vectors
    -1.909902341  3.308047892  0.000000000    -0.261793490  0.151146542  0.053059143
     1.909902341  3.308047892  0.000000000     0.261793490  0.151146542 -0.106118286
    -1.909902341 -1.102682631 -6.282297726     0.000000000  0.000000000 -0.159177429
  length of vectors
     3.819804682  3.819804682  6.658145436     0.306914290  0.320378213  0.159177429

VASP's OUTCAR for MgBr2, relaxed in r2SCAN+D4
  FREE ENERGIE OF THE ION-ELECTRON SYSTEM (eV)
  ---------------------------------------------------
  free  energy   TOTEN  =       -36.07514517 eV
  energy  without entropy=      -36.07514517  energy(sigma->0) =      -36.07514517
  Edisp (eV):   -0.25098
  in kB      -0.48139    -0.48139    -0.36094     0.00000     0.00000    -0.00000
  external pressure =       -0.44 kB  Pullay stress =        0.00 kB
 VOLUME and BASIS-vectors are now :
 -----------------------------------------------------------------------------
  energy-cutoff  :      600.00
  volume of cell :       80.67
      direct lattice vectors                 reciprocal lattice vectors
    -1.914671168  3.316307742  0.000000000    -0.261141447  0.150770085  0.052473943
     1.914671168  3.316307742  0.000000000     0.261141447  0.150770085 -0.104947887
    -1.914671168 -1.105435914 -6.352359131     0.000000000  0.000000000 -0.157421830
  length of vectors
     3.829342335  3.829342335  6.726099967     0.306071869  0.319281276  0.157421830

VASP's OUTCAR for MgBr2, relaxed in r2SCAN+rVV10
  FREE ENERGIE OF THE ION-ELECTRON SYSTEM (eV)
  ---------------------------------------------------
  free  energy   TOTEN  =       -35.30278104 eV
  energy  without entropy=      -35.30278104  energy(sigma->0) =      -35.30278104
  in kB      -0.22274    -0.22274    -0.52825     0.00000     0.00000    -0.00000
  external pressure =       -0.32 kB  Pullay stress =        0.00 kB
 VOLUME and BASIS-vectors are now :
 -----------------------------------------------------------------------------
  energy-cutoff  :      600.00
  volume of cell :       79.64
      direct lattice vectors                 reciprocal lattice vectors
    -3.823224912  0.000000000 -0.000000000    -0.261559292 -0.151011327  0.105969958
     1.911612456 -3.311009898 -0.000000000    -0.000000000 -0.302022655  0.052984979
     1.911612456  1.103669966  6.291091182    -0.000000000 -0.000000000  0.158954937
  length of vectors
     3.823224912  3.823224912  6.667096657     0.320073923  0.306635112  0.158954937
